# Local structure and the atoms' vibrations: NaInAgHgO2, polymorph S175

The nominal charges in NaInAgHgO2 are Na +1, In +1, Ag +1, Hg +1 and O -2.

Local structure and the atoms' vibrations of polymorph S175: near contacts, from the learned potential's harmonic phonons
| Pair | Contacts in the primitive cell | Mean length (Å) | Static variance (Å²) | Thermal σ² at 20 K (Å²) | At 300 K | Range of lengths (Å) | Range of σ² at 300 K |
| --- | --- | --- | --- | --- | --- | --- | --- |
| Na–O | 18 | 2.401 | 0.0032 | 0.0061 | 0.0120 | 2.357 to 2.483 | 0.0108 to 0.0129 |
| Ag–O | 1 | 2.190 | 0.0000 | 0.0029 | 0.0048 | 2.190 to 2.190 | 0.0048 to 0.0048 |
| In–O | 24 | 2.180 | 0.0010 | 0.0030 | 0.0045 | 2.131 to 2.213 | 0.0037 to 0.0051 |
| Hg–O | 1 | 2.278 | 0.0000 | 0.0032 | 0.0077 | 2.278 to 2.278 | 0.0077 to 0.0077 |
| Ag–Hg | 17 | 3.045 | 0.0274 | 0.0044 | 0.0365 | 2.845 to 3.291 | 0.0126 to 0.0758 |

The atoms' vibrations in S175, where β is the reduced partition function ratio for a nominal isotope one unit heavier than the element's mean mass
| Element | Kinetic energy at 300 K (meV) | Mean force constant (N/m) | 1000 ln β per mass unit at 300 K | At 600 K |
| --- | --- | --- | --- | --- |
| O | 51.46 | 173 | 28.86 | 7.62 |
| Na | 41.96 | 59 | 5.12 | 1.30 |
| Ag | 39.49 | 61 | 0.25 | 0.06 |
| In | 41.85 | 290 | 1.03 | 0.26 |
| Hg | 39.06 | 45 | 0.05 | 0.01 |

Limits and warnings
The motion is harmonic, so the peaks are symmetric. These values have no error bar of their own.
In S175 62% of the rms force at 600 K isn't harmonic, so its values at that temperature and above are rough.
For Hg in S175 54% of the rms force isn't harmonic at 300 K, so that element's motion is rough from there.
No separate long-range electric term is added to the phonons, so the splitting of longitudinal from transverse optical modes is missing at Γ and rough near it.
Neutrons are strongly absorbed by natural Hg and In, and that absorption is left out.

Wall time and hardware
The phonons, the pair distributions and the neutron spectra together, in the learned potential, for S175 (24 atoms in the cell): 35 s on one H100 and 20 CPU cores, both shared with up to five other calculations.
